# Excerpts of the magnetic runs: V2CrGeF20 (part 5 of 5)

These runs are our DFT code's, and start from VASP's structure. Unless another functional is named they are based on r²SCAN, with a Hubbard U where the polymorph has one.

The nominal charges in V2CrGeF20 are V +5, Cr +6, Ge +4 and F -1.

The order that is called the lowest from here on, polymorph S533
uudd in 100/011/002

Heisenberg fit, E = −Σ J s·s′ over pairs of unit spins within 13.5 Å, polymorph S533: 11 orders, rms energy 4.223 meV, rms miss of an order that is left out 0.010 meV
pair   distance (Å)  pairs a cell  J (meV)         error (meV)
Cr–Cr  3.68–3.68     2             1.573           0.035
Cr–Cr  5.09–5.09     2             0.065           0.019
Cr–Cr  5.20–5.28     4             -0.000          0.011
Cr–Cr  7.26–7.33     6             0.001           0.001
Cr–Cr  8.08–8.08     2             not determined
Cr–Cr  8.89–8.94     2             not determined
Cr–Cr  9.79–9.82     2             not determined
Cr–Cr  10.18–10.24   3             0.008           0.007
Cr–Cr  10.28–10.28   1             -0.001          0.007
Cr–Cr  10.41–10.41   2             not determined
Cr–Cr  11.41–11.45   4             -0.015          0.005
Cr–Cr  11.56–11.61   4             not determined
Cr–Cr  12.13–12.19   4             not determined
Cr–Cr  12.99–13.00   2             not determined

Our DFT code, HSE06, polymorph S533, the lowest order, run in supercell 100/011/002
Crystal: 96 atoms, lattice volume = 1322.339 Å³
Magnetization: 0.0000 μB (388.0000 up, 388.0000 down)
Absolute magnetization: 9.1150 μB (∫|ρ↑−ρ↓|, with the PAW one-centre terms)
E sigma→0 (E₀):  -118630.326843 eV

Our DFT code, HSE06, polymorph S533, a rival (uu in 100/010/001), run in supercell 100/011/002
Crystal: 96 atoms, lattice volume = 1322.339 Å³
Magnetization: 8.0000 μB (392.0000 up, 384.0000 down)
Absolute magnetization: 9.1201 μB (∫|ρ↑−ρ↓|, with the PAW one-centre terms)
E sigma→0 (E₀):  -118630.325569 eV


Classical Monte Carlo on the fitted couplings, without anisotropy, polymorph S533. Those that aren't determined keep the damped fit's own values. The order parameter m is the root of the spins' share in their strongest wavevector, and the other columns are the largest cell's. χ is from the net moment's mean square with nothing subtracted, so in a cell with a net moment it grows with the cell
T (K)  m, 400 spins  m, 784 spins  m, 3200 spins  C (k_B a spin)  χ (μB/T a spin)  net moment / saturation  wavevector
0.302  0.681         0.830         0.704          1.10            1.97             0.016                    0 0.5 0.25
0.401  0.729         0.721         0.670          1.06            1.98             0.018                    0 0.5 0.25
0.533  0.648         0.736         0.514          1.02            2.26             0.023                    0 0.5 0.25
0.707  0.570         0.530         0.521          1.02            2.31             0.027                    0 0.5 0.25
0.938  0.562         0.520         0.399          1.06            3.25             0.036                    0 0.5 0.5
1.25   0.470         0.445         0.381          0.96            2.84             0.040                    0 0.5 0.25
1.65   0.441         0.424         0.260          1.15            2.61             0.043                    0 0.5 0.25
2.04   0.403         0.370         0.242          0.93            1.95             0.041                    0 0.5 0.25

Peaks in that Monte Carlo, polymorph S533
spins  peak of m's variance (K)  maximum of smoothed C (K)  its height (k_B a spin)
400    0.98                      4.45                       1.11
784    0.84                      0.401                      1.17
3200   0.95                      2.35                       1.18
peak of m's variance for 8 sets of couplings drawn from the fit's errors, each cooled through half as many temperatures, 400 spins (K): 0.38, 0.51, 1.51, 1.56, 1.57, 2.37, 1.41, 2.39
their standard deviation (K): 0.74
m at the lowest temperature (0.263 K), from the smallest cell to the largest: 0.763, 0.895, 0.658
the largest cell's strongest wavevector at the 19 temperatures below the peak: 0 0.5 0.25 at 17; 0 0.5 0.5 at 2
its highest m there: 0.739

The lowest order after its own relaxation in r²SCAN+U+D4, polymorph S533. A supercell has its own k-mesh, so this energy doesn't compare with the primitive cell's
state         atoms  volume (Å³ an atom)  space group  E (eV)         gap (eV)  moments (μB)
lowest order  96     13.774               P1           -118861.82749  2.315     Cr +1.65,+1.65,-1.65,-1.65


Our DFT code, the lowest of the runs with spin–orbit coupling, polymorph S533. Fully relativistic potentials give this energy a zero of its own.
  R²SCAN+U gives a shell that isn't half full too little orbital moment, in an f shell by several times, so its orbital and total
  moments here are unreliable
Magnetization: |M| = 0.0000 μB,  M = (-0.0000, +0.0000, -0.0000) μB
E sigma→0 (E₀):  -118832.555838 eV
--- Hubbard shell moments (per corrected site; Tr N in electrons; μ in μ_B) ---
  shell 0 (Cr): Tr N=3.8265  μ_S=(+0.0038, -1.4807, +1.3484)  μ_L=(+0.0015, +0.0329, -0.0299)  μ=(+0.0053, -1.4479, +1.3185)
  shell 1 (Cr): Tr N=3.8264  μ_S=(+0.0038, -1.4814, +1.3490)  μ_L=(-0.0017, +0.0328, -0.0299)  μ=(+0.0021, -1.4486, +1.3192)
  shell 2 (Cr): Tr N=3.8265  μ_S=(-0.0038, +1.4807, -1.3484)  μ_L=(-0.0015, -0.0329, +0.0299)  μ=(-0.0053, +1.4479, -1.3185)
  shell 3 (Cr): Tr N=3.8264  μ_S=(-0.0038, +1.4814, -1.3490)  μ_L=(+0.0017, -0.0328, +0.0299)  μ=(-0.0021, +1.4486, -1.3192)



Our DFT code, high-frequency dielectric response in HSE06, polymorph S533
The run left the spins that it started with, so it sets no share of exact exchange, and the final method is HSE06+D4.

On the structure relaxed in HSE06+D4, polymorph S533 (96 atoms, P1, 14.721 Å³ an atom). The gaps are between the points of a coarse k-mesh, and so are upper limits
method and order          E (eV)         gap (eV)  net moment (μB)  moments (μB)
HSE06+D4, lowest order    -118638.26848  3.325     0.0              Cr +1.55,+1.55,-1.55,-1.55
HSE06+D4, parallel spins  -118638.26712  3.252     8.0              Cr +1.55,+1.55,+1.55,+1.55

The lowest order's own cell after that relaxation, and its moments over 0.3 μB, polymorph S533
a =  -5.2082  -0.0076  -0.0476  (Å; length 5.208)
b =  -0.0189  10.4972  -0.0473  (Å; length 10.497)
c =   1.6557  -3.1220 -25.8195  (Å; length 26.060)
element  fractional position   moment (μB)
Cr       0.8811 0.0214 0.1923  +1.55
Cr       0.4054 0.9274 0.2822  +1.55
Cr       0.8811 0.5214 0.1923  -1.55
Cr       0.4054 0.4274 0.2822  -1.55

Starting structure, polymorph S580, as r²SCAN+rVV10 relaxed it
atoms  volume (Å³ an atom)
48     13.210

Our DFT code, linear response in r²SCAN+U, polymorph S580, in a first state, with U in = Cr 4.0 eV, cell repeated 2×1×1
Crystal: 96 atoms, lattice volume = 1268.141 Å³
Cr (atom 44 and its equivalents): n₀ = 3.8510, χ₀ = -0.3178 eV⁻¹, χ = -0.1285 eV⁻¹, U = 4.635 eV
Cr (atom 45 and its equivalents): n₀ = 3.8510, χ₀ = -0.3173 eV⁻¹, χ = -0.1284 eV⁻¹, U = 4.637 eV

Our DFT code, linear response in r²SCAN+U, polymorph S580, in the lowest state of the search below, with U in = Cr 4.64 eV, cell repeated 2×1×1
Crystal: 96 atoms, lattice volume = 1268.141 Å³
Cr (atom 44 and its equivalents): n₀ = 3.8338, χ₀ = -0.3133 eV⁻¹, χ = -0.1274 eV⁻¹, U = 4.656 eV
Cr (atom 45 and its equivalents): n₀ = 3.8338, χ₀ = -0.3128 eV⁻¹, χ = -0.1273 eV⁻¹, U = 4.657 eV

U by element, polymorph S580. The U used comes from the state before the last search, as the mean over that element's sites, and the last column is how far it moves when recalculated in that search's lowest state
element  U used (eV)  from             change (eV)
Cr       4.64         linear response  0.02

Occupation-matrix control in r²SCAN+U, polymorph S580, Cr with 0 electrons: 1 of 1 starts converged (the shell has 1 high-spin filling), and the lowest 1 are listed. Heights are counted from the state that the search began with, which lies below them all
start           above lowest (eV an ion)  gap (eV)  moments (μB)
↑ none, ↓ none  2.0451                    1.27      Cr +0.00,+0.00

Our DFT code, U-ramping in r²SCAN+U, polymorph S580 (some columns)
ramp step   1: up U = 0.0000 eV  F+E_penalty+E_count = -59435.76663230 eV  (n_scf = 25, accepted)
ramp step   2: up U = 0.2500 eV  F+E_penalty+E_count = -59435.37709883 eV  (n_scf = 11, accepted)
ramp step   3: up U = 0.5000 eV  F+E_penalty+E_count = -59434.98929813 eV  (n_scf = 11, accepted)
ramp step   4: up U = 1.0000 eV  F+E_penalty+E_count = -59434.21862205 eV  (n_scf = 14, accepted)
ramp step   5: up U = 1.5000 eV  F+E_penalty+E_count = -59433.45421588 eV  (n_scf = 14, accepted)
ramp step   6: up U = 2.2500 eV  F+E_penalty+E_count = -59432.31891523 eV  (n_scf = 15, accepted)
ramp step   7: up U = 3.0000 eV  F+E_penalty+E_count = -59431.19689793 eV  (n_scf = 16, accepted)
ramp step   8: up U = 3.7500 eV  F+E_penalty+E_count = -59430.08806318 eV  (n_scf = 16, accepted)
ramp step   9: up U = 4.5000 eV  F+E_penalty+E_count = -59428.99244516 eV  (n_scf = 16, accepted)
ramp step  10: up U = 4.6400 eV  F+E_penalty+E_count = -59428.78940159 eV  (n_scf = 12, accepted)

The routes to the ground state at that U, polymorph S580. Each is named for its start, which the run is free to leave. The fillings tried have the nominal charge's count of electrons, or one within an electron of it. Where none of them beat the state that the search began with, an element's lowest filling is that state's
route                          E (eV)       gap (eV)  moments (μB)
lowest of all                  -59428.7894  2.227     Cr +1.63,+1.63
each element's lowest filling  -59428.7894  2.227     Cr +1.63,+1.63
Our code's search              -59428.7894  2.227     Cr +1.63,+1.63
U-ramping                      -59428.7894  2.227     Cr +1.63,+1.63

The state that goes on, after relaxation of the cell and atoms in r²SCAN+U+D4, polymorph S580
state      atoms  volume (Å³ an atom)  space group  E (eV)        gap (eV)  moments (μB)
filling 1  48     13.743               P1           -59430.83934  2.184     Cr +1.65,+1.65

The primitive cell to which the supercells and wavevectors below refer, and its spins, polymorph S580
a =   5.1156   0.0034   0.0177  (Å; length 5.116)
b =   0.0250   5.2027  -0.0054  (Å; length 5.203)
c =   1.6957   1.2298  24.7906  (Å; length 24.879)
element  fractional position   moment (μB)
Cr       0.1019 0.8575 0.1908  +1.65
Cr       0.5676 0.0818 0.2855  +1.65

Collinear spin orders in r²SCAN+U, polymorph S580: the lowest 11 of 11, each against parallel spins in its own supercell (rows of the matrix on the primitive cell)
supercell    spins  above parallel (meV a primitive cell)  gap (eV)
100/011/002  uddu   -0.014                                 2.30
100/011/002  uuud   2.584                                  2.18
100/010/002  uuud   2.645                                  2.15
101/011/002  uuud   2.691                                  2.20
101/011/002  uddu   2.717                                  2.27
101/010/002  uuud   2.763                                  2.18
101/010/002  uudd   2.797                                  2.21
101/011/002  uudd   2.813                                  2.27
101/010/002  uddu   2.972                                  2.21
100/011/002  uudd   5.107                                  2.24
100/010/001  ud     5.291                                  2.22

The order that is called the lowest from here on, polymorph S580
uu in 100/010/001
It lies 0.014 meV a primitive cell above uddu in 100/011/002, and is taken because a near-tie goes to the earlier supercell in a fixed list, and to parallel spins.

Heisenberg fit, E = −Σ J s·s′ over pairs of unit spins within 13.5 Å, polymorph S580: 11 orders, rms energy 3.227 meV, rms miss of an order that is left out 0.242 meV
pair   distance (Å)  pairs a cell  J (meV)         error (meV)
Cr–Cr  3.70–3.70     2             1.298           0.028
Cr–Cr  5.12–5.20     4             0.015           0.014
Cr–Cr  5.22–5.25     2             0.020           0.029
Cr–Cr  7.28–7.36     6             0.001           0.009
Cr–Cr  8.13–8.13     2             not determined
Cr–Cr  8.91–8.96     2             not determined
Cr–Cr  9.75–9.78     2             not determined
Cr–Cr  10.23–10.30   3             not determined
Cr–Cr  10.34–10.41   3             not determined
Cr–Cr  11.45–11.50   4             not determined
Cr–Cr  11.57–11.62   4             not determined
Cr–Cr  12.11–12.20   4             not determined
Cr–Cr  13.06–13.07   2             not determined

Our DFT code, HSE06, polymorph S580, the lowest order, run in supercell 100/011/002
Crystal: 96 atoms, lattice volume = 1319.330 Å³
Magnetization: 8.0000 μB (392.0000 up, 384.0000 down)
Absolute magnetization: 9.1180 μB (∫|ρ↑−ρ↓|, with the PAW one-centre terms)
E sigma→0 (E₀):  -118630.275622 eV

Our DFT code, HSE06, polymorph S580, a rival (uddu in 100/011/002), run in supercell 100/011/002
Crystal: 96 atoms, lattice volume = 1319.330 Å³
Magnetization: 0.0000 μB (388.0000 up, 388.0000 down)
Absolute magnetization: 9.1121 μB (∫|ρ↑−ρ↓|, with the PAW one-centre terms)
E sigma→0 (E₀):  -118630.276849 eV


Classical Monte Carlo on the fitted couplings, without anisotropy, polymorph S580. Those that aren't determined keep the damped fit's own values. The order parameter m is the root of the spins' share in their strongest wavevector, and the other columns are the largest cell's. χ is from the net moment's mean square with nothing subtracted, so in a cell with a net moment it grows with the cell
T (K)  m, 400 spins  m, 784 spins  m, 3200 spins  C (k_B a spin)  χ (μB/T a spin)  net moment / saturation  wavevector
0.701  0.732         0.691         0.745          1.06            1.55e+03         0.745                    0 0 0
0.93   0.668         0.712         0.520          1.13            401              0.435                    0 0 0.25
1.23   0.703         0.562         0.510          1.07            306              0.435                    0 0 0.25
1.64   0.580         0.586         0.459          1.02            40.3             0.177                    0 0 0.5
2.02   0.492         0.458         0.383          1.27            41.1             0.196                    0 0 0.25
2.69   0.389         0.330         0.207          1.27            5.98             0.081                    0 0.05 0
3.57   0.313         0.238         0.136          1.02            3.46             0.075                    0 0 0.25
4.73   0.245         0.190         0.106          1.00            1.05             0.046                    0 0.05 0.25

Peaks in that Monte Carlo, polymorph S580
spins  peak of m's variance (K)  maximum of smoothed C (K)  its height (k_B a spin)
400    1.59                      2.69                       1.23
784    0.91                      2.69                       1.23
3200   2.22                      2.17                       1.26
peak of m's variance for 8 sets of couplings drawn from the fit's errors, each cooled through half as many temperatures, 400 spins (K): 0.72, 0.8, 0.99, 0.96, 0.39, 0.72, 0.8, 1.88
their standard deviation (K): 0.43
m at the lowest temperature (0.21 K), from the smallest cell to the largest: 0.834, 0.924, 0.737
the largest cell's strongest wavevector at the 35 temperatures below the peak: 0 0 0.25 at 26; 0 0 0 at 6; 0 0 0.5 at 3
its highest m there: 0.800
changes of that wavevector where m > 0.7: 0.57–0.7 K, [0.0, 0.0, 0.25] to [0.0, 0.0, 0.0]

The lowest order after its own relaxation in r²SCAN+U+D4, polymorph S580
state         atoms  volume (Å³ an atom)  space group  E (eV)        gap (eV)  moments (μB)
lowest order  48     13.743               P1           -59430.83934  2.185     Cr +1.65,+1.65


Our DFT code, the lowest of the runs with spin–orbit coupling, polymorph S580. Fully relativistic potentials give this energy a zero of its own.
  R²SCAN+U gives a shell that isn't half full too little orbital moment, in an f shell by several times, so its orbital and total
  moments here are unreliable
Magnetization: |M| = 3.9988 μB,  M = (+0.0172, -2.8897, +2.7640) μB
E sigma→0 (E₀):  -59416.199563 eV
--- Hubbard shell moments (per corrected site; Tr N in electrons; μ in μ_B) ---
  shell 0 (Cr): Tr N=3.8254  μ_S=(+0.0086, -1.4470, +1.3842)  μ_L=(-0.0017, +0.0322, -0.0308)  μ=(+0.0069, -1.4148, +1.3533)
  shell 1 (Cr): Tr N=3.8253  μ_S=(+0.0086, -1.4482, +1.3853)  μ_L=(+0.0015, +0.0322, -0.0307)  μ=(+0.0101, -1.4160, +1.3546)



Our DFT code, high-frequency dielectric tensor by linear response in HSE06, polymorph S580, and the hybrid's share of exact exchange
  2.231   -0.011    0.017
 -0.011    2.275   -0.041
  0.017   -0.041    2.162
3 / trace = 3 / 6.668 = 0.45

On the structure relaxed in r2SCAN+EpsX+D4, polymorph S580 (48 atoms, P1, 13.537 Å³ an atom). The gaps are between the points of a coarse k-mesh, and so are upper limits
method and order              E (eV)        gap (eV)  net moment (μB)  moments (μB)
r2SCAN+EpsX+D4, lowest order  -59379.94708  7.489     4.0              Cr +1.58,+1.58
HSE06+D4, lowest order        -59318.65498  3.298     4.0              Cr +1.52,+1.52

The lowest order's own cell after that relaxation, and its moments over 0.3 μB, polymorph S580
a =   5.0472  -0.0041   0.0296  (Å; length 5.047)
b =   0.0163   5.1642   0.2350  (Å; length 5.170)
c =   1.7271   2.3634  25.0475  (Å; length 25.218)
element  fractional position   moment (μB)
Cr       0.1154 0.9735 0.1919  +1.58
Cr       0.5807 0.1570 0.2848  +1.58

Starting structure, polymorph S609, as r²SCAN+rVV10 relaxed it
atoms  volume (Å³ an atom)
24     13.551

Our DFT code, linear response in r²SCAN+U, polymorph S609, in a first state, with U in = Cr 4.0 eV, cell repeated 2×2×1
Crystal: 96 atoms, lattice volume = 1300.902 Å³
Cr (atom 22 and its equivalents): n₀ = 3.8521, χ₀ = -0.3166 eV⁻¹, χ = -0.1284 eV⁻¹, U = 4.629 eV

Our DFT code, linear response in r²SCAN+U, polymorph S609, in the lowest state of the search below, with U in = Cr 4.63 eV, cell repeated 2×2×1
Crystal: 96 atoms, lattice volume = 1300.902 Å³
Cr (atom 22 and its equivalents): n₀ = 3.8352, χ₀ = -0.3123 eV⁻¹, χ = -0.1273 eV⁻¹, U = 4.651 eV

U by element, polymorph S609. The U used comes from the state before the last search, as the mean over that element's sites, and the last column is how far it moves when recalculated in that search's lowest state
element  U used (eV)  from             change (eV)
Cr       4.63         linear response  0.02

Occupation-matrix control in r²SCAN+U, polymorph S609, Cr with 0 electrons: 1 of 1 starts converged (the shell has 1 high-spin filling), and the lowest 1 are listed. Heights are counted from the state that the search began with, which lies below them all
start           above lowest (eV an ion)  gap (eV)  moments (μB)
↑ none, ↓ none  2.3751                    1.25      Cr +0.00

Our DFT code, U-ramping in r²SCAN+U, polymorph S609 (some columns)
ramp step   1: up U = 0.0000 eV  F+E_penalty+E_count = -29717.89258105 eV  (n_scf = 25, accepted)
ramp step   2: up U = 0.2500 eV  F+E_penalty+E_count = -29717.69798298 eV  (n_scf = 10, accepted)
ramp step   3: up U = 0.5000 eV  F+E_penalty+E_count = -29717.50418662 eV  (n_scf = 10, accepted)
ramp step   4: up U = 1.0000 eV  F+E_penalty+E_count = -29717.11892149 eV  (n_scf = 12, accepted)
ramp step   5: up U = 1.5000 eV  F+E_penalty+E_count = -29716.73667146 eV  (n_scf = 12, accepted)
ramp step   6: up U = 2.2500 eV  F+E_penalty+E_count = -29716.16881423 eV  (n_scf = 14, accepted)
ramp step   7: up U = 3.0000 eV  F+E_penalty+E_count = -29715.60749705 eV  (n_scf = 15, accepted)
ramp step   8: up U = 3.7500 eV  F+E_penalty+E_count = -29715.05270622 eV  (n_scf = 16, accepted)
ramp step   9: up U = 4.5000 eV  F+E_penalty+E_count = -29714.50447860 eV  (n_scf = 16, accepted)
ramp step  10: up U = 4.6300 eV  F+E_penalty+E_count = -29714.41012445 eV  (n_scf = 11, accepted)

The routes to the ground state at that U, polymorph S609. Each is named for its start, which the run is free to leave. The fillings tried have the nominal charge's count of electrons, or one within an electron of it. Where none of them beat the state that the search began with, an element's lowest filling is that state's
route                          E (eV)        gap (eV)  moments (μB)
lowest of all                  -29714.41012  2.333     Cr +1.63
each element's lowest filling  -29714.41012  2.332     Cr +1.63
Our code's search              -29714.41012  2.333     Cr +1.63
U-ramping                      -29714.41012  2.333     Cr +1.63

The state that goes on, after relaxation of the cell and atoms in r²SCAN+U+D4, polymorph S609
state      atoms  volume (Å³ an atom)  space group  E (eV)        gap (eV)  moments (μB)
filling 1  24     14.014               P1           -29715.41324  2.286     Cr +1.65

The primitive cell to which the supercells and wavevectors below refer, and its spins, polymorph S609
a =   5.0155   0.0003   0.0503  (Å; length 5.016)
b =   0.0097   5.2164   0.0429  (Å; length 5.217)
c =   1.7905   2.0677  12.8903  (Å; length 13.177)
element  fractional position   moment (μB)
Cr       0.2281 0.0503 0.6421  +1.65

Collinear spin orders in r²SCAN+U, polymorph S609: the lowest 14 of 24, each against parallel spins in its own supercell (rows of the matrix on the primitive cell)
supercell    spins  above parallel (meV a primitive cell)  gap (eV)
100/011/002  ud     -0.048                                 2.34
100/012/004  uudd   -0.048                                 2.33
100/020/001  ud     -0.048                                 2.34
100/011/003  uud    -0.031                                 2.29
100/040/001  uudd   -0.024                                 2.29
100/021/002  uudd   -0.024                                 2.29
100/010/002  ud     -0.000                                 2.24
201/011/002  udud   0.007                                  2.33
101/012/004  udud   0.007                                  2.33
210/020/001  udud   0.007                                  2.33
103/011/004  uudd   0.032                                  2.30
103/013/004  uudd   0.032                                  2.29
101/011/003  uud    0.042                                  2.29
400/010/001  uudd   0.057                                  2.25

The order that is called the lowest from here on, polymorph S609
ud in 100/011/002

Heisenberg fit, E = −Σ J s·s′ over pairs of unit spins within 13.53 Å, polymorph S609: 24 orders, rms energy 0.059 meV, rms miss of an order that is left out 0.000 meV
pair   distance (Å)  pairs a cell  J (meV)  error (meV)
Cr–Cr  5.02–5.02     1             0.055    0.000
Cr–Cr  5.22–5.22     1             -0.025   0.000
Cr–Cr  7.23–7.24     2             0.001    0.000
Cr–Cr  10.03–10.03   1             0.000    0.000
Cr–Cr  10.43–10.43   1             0.000    0.000
Cr–Cr  11.30–11.32   2             -0.000   0.000
Cr–Cr  11.57–11.59   2             0.000    0.000
Cr–Cr  13.18–13.18   1             0.000    0.000
Cr–Cr  13.35–13.35   1             0.000    0.000
Cr–Cr  13.40–13.40   1             -0.000   0.000

Our DFT code, HSE06, polymorph S609, the lowest order, run in supercell 100/011/002
Crystal: 48 atoms, lattice volume = 672.665 Å³
Magnetization: 0.0000 μB (194.0000 up, 194.0000 down)
Absolute magnetization: 4.5942 μB (∫|ρ↑−ρ↓|, with the PAW one-centre terms)
E sigma→0 (E₀):  -59315.193406 eV

Our DFT code, HSE06, polymorph S609, a rival (uu in 100/011/002), run in supercell 100/011/002
Crystal: 48 atoms, lattice volume = 672.665 Å³
Magnetization: 4.0000 μB (196.0000 up, 192.0000 down)
Absolute magnetization: 4.5945 μB (∫|ρ↑−ρ↓|, with the PAW one-centre terms)
E sigma→0 (E₀):  -59315.193183 eV

That rival above the lowest order, polymorph S609. It is the closest among the orders that fit one supercell with the lowest, kept their moments before the hybrid and differ from it in the fitted pairs' alignments. The hybrid's difference is rounded to a hundredth of a meV
functional  meV a primitive cell
r²SCAN+U    0.048
HSE06       0.110
other orders that lie below that rival in r²SCAN+U and weren't run in HSE06: 6, the nearest within 0.000 meV of the lowest

No Monte Carlo for polymorph S609, as the fit doesn't determine the couplings: the orders' rms energy is under a tenth of a meV
range of the orders' energies, a spin, over k_B (K): 1.87

The lowest order after its own relaxation in r²SCAN+U+D4, polymorph S609. A supercell has its own k-mesh, so this energy doesn't compare with the primitive cell's
state         atoms  volume (Å³ an atom)  space group  E (eV)        gap (eV)  moments (μB)
lowest order  48     14.014               P1           -59430.82665  2.341     Cr +1.65,-1.65


Our DFT code, the lowest of the runs with spin–orbit coupling, polymorph S609. Fully relativistic potentials give this energy a zero of its own.
  R²SCAN+U gives a shell that isn't half full too little orbital moment, in an f shell by several times, so its orbital and total
  moments here are unreliable
Magnetization: |M| = 0.0000 μB,  M = (+0.0000, -0.0000, +0.0000) μB
E sigma→0 (E₀):  -59416.219814 eV
--- Hubbard shell moments (per corrected site; Tr N in electrons; μ in μ_B) ---
  shell 0 (Cr): Tr N=3.8266  μ_S=(-0.4457, -1.2679, +1.4747)  μ_L=(+0.0103, +0.0285, -0.0335)  μ=(-0.4354, -1.2394, +1.4412)
  shell 1 (Cr): Tr N=3.8266  μ_S=(+0.4457, +1.2679, -1.4747)  μ_L=(-0.0103, -0.0285, +0.0335)  μ=(+0.4354, +1.2394, -1.4412)

Our DFT code, high-frequency dielectric tensor by linear response in HSE06, polymorph S609, and the hybrid's share of exact exchange
  2.242   -0.022   -0.045
 -0.022    2.222    0.006
 -0.045    0.006    2.125
3 / trace = 3 / 6.588 = 0.455

On the structure relaxed in r2SCAN+EpsX+D4, polymorph S609 (48 atoms, P1, 13.888 Å³ an atom). The gaps are between the points of a coarse k-mesh, and so are upper limits
method and order                E (eV)        gap (eV)  net moment (μB)  moments (μB)
r2SCAN+EpsX+D4, lowest order    -59379.29344  7.959     0.0              Cr +1.58,-1.58
r2SCAN+EpsX+D4, parallel spins  -59379.29336  7.88      4.0              Cr +1.58,+1.58
HSE06+D4, lowest order          -59318.59732  3.597     0.0              Cr +1.52,-1.52

The lowest order's own cell after that relaxation, and its moments over 0.3 μB, polymorph S609
a =  -5.0039  -0.0056   0.1021  (Å; length 5.005)
b =   0.0298  10.3147  -0.1183  (Å; length 10.315)
c =  -1.3824   3.3626 -12.9263  (Å; length 13.428)
element  fractional position   moment (μB)
Cr       0.7477 0.3530 0.3597  +1.58
Cr       0.7477 0.8530 0.3597  -1.58
